# Searches of neighbouring compositions: BeXe5Cl12

DFT here is VASP in r²SCAN+rVV10. “The potential” is a learned interatomic potential.

XeCl4, as DFT relaxed it:
P-1; a 4.016, b 8.318, c 10.062, α 79.1, β 83.6, γ 80.6
Xe 2i 0.724 0.737 0.520
Cl 2i 0.008 0.985 0.242
Cl 2i 0.548 0.340 0.820
Cl 2i 0.807 0.862 0.918
Cl 2i 0.737 0.447 0.147
Xe has 4 Cl at 3.35–3.97 Å; Cl–Cl contacts of 2.01 Å.

The relaxation of XeCl4 on the coarser k-mesh, printed by the script:
step   energy/eV  volume/Å³  force/(eV/Å)  pressure/GPa  cycles
   1  -282.29165   1021.741        0.2272        -0.069      10
   2  -282.33578   1001.438        0.2273         0.061       9
   3  -282.40485    988.953        0.1329         0.071       9
   4  -282.42823    975.775        0.0419         0.057       9
   5  -282.42916    968.366        0.0465         0.113      10
   6  -282.43297    971.262        0.0302         0.064      10
   7  -282.43294    975.127        0.0395         0.012       9
   8  -282.43534    973.403         0.012         0.051       9

VASP's OSZICAR for XeCl4, on the final 3×3×3 k-mesh:
       N       E                     dE             d eps       ncg     rms          rms(c)
DAV:   1    -0.282465709683E+03   -0.28247E+03   -0.52676E+00  4160   0.796E+00    0.371E+00
DAV:   2    -0.282438288725E+03    0.27421E-01   -0.14811E-01  4784   0.103E+00    0.230E+00
DAV:   3    -0.282435776719E+03    0.25120E-02   -0.63318E-02  4752   0.602E-01    0.339E-01
DAV:   4    -0.282435514447E+03    0.26227E-03   -0.68036E-03  4552   0.216E-01    0.127E-01
DAV:   5    -0.282435412659E+03    0.10179E-03   -0.64809E-04  4896   0.623E-02    0.872E-02
DAV:   6    -0.282435371965E+03    0.40694E-04   -0.75271E-05  4880   0.332E-02    0.281E-02
DAV:   7    -0.282435359166E+03    0.12799E-04   -0.54372E-05  4408   0.201E-02    0.887E-03
DAV:   8    -0.282435352301E+03    0.68648E-05   -0.14712E-05  3128   0.109E-02
   1 F= -.28243535E+03 E0= -.28243535E+03  d E =-.301758E-24

XeCl2, as DFT relaxed it:
Pbca; a 7.243, b 8.502, c 14.174, α 90.0, β 90.0, γ 90.0
Xe 8c 0.736 0.869 0.531
Cl 8c 0.169 0.617 0.201
Cl 8c 0.943 0.594 0.773
Xe has 9 Cl at 3.83–4.40 Å; Cl–Cl contacts of 2.01 Å.

The relaxation of XeCl2 on the coarser k-mesh, printed by the script:
step   energy/eV  volume/Å³  force/(eV/Å)  pressure/GPa  cycles
   1  -281.85141    913.746        0.2181        -0.075       8
   2  -281.88534    895.592        0.2105          0.03       9
   3  -281.92827    878.195        0.0853         0.083      10
   4  -281.92727      865.2        0.0415         0.104      10
   5  -281.94102    873.368        0.0319         0.035      11
   6  -281.94159     869.76        0.0406         0.054       9
   7  -281.94533    872.868        0.0128         0.055      10

VASP's OSZICAR for XeCl2, on the final 3×3×2 k-mesh:
       N       E                     dE             d eps       ncg     rms          rms(c)
DAV:   1    -0.281971319315E+03   -0.28197E+03   -0.41013E+00  1960   0.734E+00    0.313E+00
DAV:   2    -0.281954297812E+03    0.17022E-01   -0.10810E-01  2312   0.880E-01    0.194E+00
DAV:   3    -0.281953541695E+03    0.75612E-03   -0.36448E-02  2096   0.477E-01    0.255E-01
DAV:   4    -0.281953467821E+03    0.73874E-04   -0.26252E-03  2304   0.135E-01    0.848E-02
DAV:   5    -0.281953458984E+03    0.88366E-05   -0.23156E-04  2240   0.402E-02    0.642E-02
DAV:   6    -0.281953487384E+03   -0.28400E-04   -0.25227E-05  1760   0.190E-02    0.163E-02
DAV:   7    -0.281953496779E+03   -0.93949E-05   -0.11498E-05  1256   0.920E-03    0.321E-03
DAV:   8    -0.281953495486E+03    0.12925E-05   -0.21283E-06  1152   0.467E-03
   1 F= -.28195350E+03 E0= -.28195350E+03  d E =-.318190E-16

XeCl, as DFT relaxed it:
P1; a 4.348, b 7.620, c 41.642, α 85.1, β 87.0, γ 90.0
Xe 0.160 0.223 0.876
Xe 0.287 0.349 0.621
Xe 0.267 0.973 0.706
Xe 0.223 0.597 0.791
Xe 0.897 0.404 0.376
Xe 0.014 0.841 0.122
Xe 0.999 0.476 0.206
Xe 0.955 0.110 0.292
Xe 0.693 0.723 0.876
Xe 0.822 0.849 0.621
Xe 0.761 0.473 0.706
Xe 0.718 0.097 0.791
Xe 0.427 0.904 0.377
Xe 0.561 0.341 0.122
Xe 0.489 0.976 0.206
Xe 0.449 0.610 0.292
Cl 0.772 0.982 0.959
Cl 0.460 0.881 0.537
Cl 0.186 0.094 0.538
Cl 0.240 0.694 0.960
Cl 0.257 0.391 0.461
Cl 0.950 0.188 0.037
Cl 0.222 0.401 0.038
Cl 0.529 0.178 0.460
Cl 0.498 0.194 0.961
Cl 0.992 0.594 0.538
Cl 0.720 0.381 0.536
Cl 0.967 0.482 0.959
Cl 0.996 0.892 0.461
Cl 0.714 0.688 0.037
Cl 0.442 0.901 0.038
Cl 0.726 0.678 0.460
Xe has 0 or 4 Cl at 3.86–4.43 Å; Cl–Cl contacts of 2.01 Å.

The relaxation of XeCl on the coarser k-mesh, printed by the script:
step   energy/eV  volume/Å³  force/(eV/Å)  pressure/GPa  cycles
   1  -469.07431   1426.612        0.2341        -0.046       9
   2  -469.11333   1398.253        0.2301         0.042       9
   3  -469.16372   1387.822        0.1327         0.031       9
   4  -469.19036   1380.423        0.0479         0.015       9
   5   -469.2056   1372.442        0.0381         0.015       9
   6  -469.20964   1365.432        0.1081         0.029       9
   7  -469.20781   1364.895        0.1838         0.022       9
   8  -469.21335   1370.605        0.0464         0.018       9
   9  -469.21396   1371.382        0.1005         0.011       9
  10  -469.21511   1370.731        0.0422         0.026       9
  11  -469.21551   1371.235        0.0467         0.041      11
  12  -469.21569   1372.562        0.0455          0.03      11
  13   -469.2162   1372.765        0.0212         0.026      10

VASP's OSZICAR for XeCl, on the final 5×3×1 k-mesh:
       N       E                     dE             d eps       ncg     rms          rms(c)
DAV:   1    -0.469269866554E+03   -0.46927E+03   -0.53206E+00  2632   0.693E+00    0.332E+00
DAV:   2    -0.469249154154E+03    0.20712E-01   -0.16376E-01  3064   0.880E-01    0.207E+00
DAV:   3    -0.469247767494E+03    0.13867E-02   -0.49355E-02  2840   0.479E-01    0.313E-01
DAV:   4    -0.469247836161E+03   -0.68667E-04   -0.41238E-03  3040   0.149E-01    0.104E-01
DAV:   5    -0.469247796853E+03    0.39309E-04   -0.27407E-04  3048   0.405E-02    0.805E-02
DAV:   6    -0.469247805064E+03   -0.82111E-05   -0.59154E-05  3000   0.279E-02
   1 F= -.46924781E+03 E0= -.46924781E+03  d E =-.266931E-13

BeXe2Cl6, as DFT relaxed it:
P1; a 5.142, b 8.919, c 13.844, α 104.6, β 95.0, γ 99.2
Be 0.012 0.906 0.991
Be 0.513 0.906 0.992
Xe 0.269 0.616 0.452
Xe 0.310 0.292 0.838
Xe 0.810 0.491 0.665
Xe 0.798 0.839 0.295
Cl 0.604 0.265 0.347
Cl 0.912 0.925 0.628
Cl 0.195 0.219 0.492
Cl 0.388 0.058 0.524
Cl 0.625 0.908 0.715
Cl 0.221 0.849 0.873
Cl 0.715 0.728 0.992
Cl 0.810 0.082 0.988
Cl 0.303 0.960 0.108
Cl 0.854 0.267 0.244
Cl 0.407 0.411 0.136
Cl 0.128 0.526 0.099
Be has 4 Cl at 2.02–2.03 Å; Xe has 8 to 12 Cl at 3.68–4.64 Å; Cl–Cl contacts of 1.99–2.00 Å.

The relaxation of BeXe2Cl6 on the coarser k-mesh, printed by the script:
step   energy/eV  volume/Å³  force/(eV/Å)  pressure/GPa  cycles
   1  -182.34226    613.443        0.2005         0.104      10
   2  -182.34878    601.247        0.2105         0.234       9
   3  -182.35883    600.366        0.2433         0.021      10
   4  -182.36353    600.304        0.0797          0.02       9
   5  -182.36579     600.85        0.0637         0.051      10
   6  -182.36691    601.421        0.1854         0.038      10
   7   -182.3681     601.07        0.0349         0.043      10
   8  -182.36866     600.96        0.0189         0.043       9

VASP's OSZICAR for BeXe2Cl6, on the final 5×3×2 k-mesh:
       N       E                     dE             d eps       ncg     rms          rms(c)
DAV:   1    -0.182385950972E+03   -0.18239E+03   -0.31066E+00  2856   0.756E+00    0.286E+00
DAV:   2    -0.182371406952E+03    0.14544E-01   -0.89698E-02  3424   0.102E+00    0.170E+00
DAV:   3    -0.182369423378E+03    0.19836E-02   -0.34019E-02  3204   0.585E-01    0.357E-01
DAV:   4    -0.182369542885E+03   -0.11951E-03   -0.28665E-03  3320   0.205E-01    0.121E-01
DAV:   5    -0.182369373657E+03    0.16923E-03   -0.69653E-04  3364   0.930E-02    0.651E-02
DAV:   6    -0.182369334286E+03    0.39371E-04   -0.18311E-04  3424   0.588E-02    0.178E-02
DAV:   7    -0.182369327245E+03    0.70419E-05   -0.73145E-05  3212   0.305E-02    0.123E-02
DAV:   8    -0.182369317421E+03    0.98231E-05   -0.11158E-05  2568   0.179E-02    0.466E-03
DAV:   9    -0.182369310872E+03    0.65499E-05   -0.67414E-06  2496   0.214E-02    0.432E-03
DAV:  10    -0.182369311751E+03   -0.87960E-06   -0.12494E-05  2576   0.101E-02
   1 F= -.18236931E+03 E0= -.18236931E+03  d E =-.172479E-15

The lowest states of the two searches for XeCl2, in the potential:
group   atoms  Å³/atom  meV/atom
Pbca       24    38.07       0.0
Pbca       24    38.36       1.0
P-1        12    38.19       1.5
P-1        12    38.18       1.5
P-1         6    38.16       1.6
P-1         6    38.17       1.6
C2         18    37.94       2.4
P1          6    37.94       2.4
P21         6    38.38       2.5
P41212     12    37.70       2.6
P-1        24    38.69       3.0
P1         24    38.52       3.3

The lowest of them:
P212121; a 7.344, b 8.745, c 14.227, α 90.0, β 90.0, γ 90.0
Xe 4a 0.728 0.866 0.535
Xe 4a 0.227 0.866 0.965
Cl 4a 0.167 0.612 0.194
Cl 4a 0.833 0.387 0.807
Cl 4a 0.942 0.590 0.777
Cl 4a 0.942 0.910 0.276
Xe has 9 Cl at 3.89–4.49 Å; Cl–Cl contacts of 1.99 Å.

The lowest states of the two searches for XeCl4, in the potential:
group  atoms  Å³/atom  meV/atom
P-1       30    34.06       0.0
Cmc21     10    35.11       1.4
Cmc21     10    35.14       1.4
P1        10    34.67       1.8
P1        10    34.22       1.8
P1        30    34.35       2.4
Fmm2       5    33.75       3.2
Cm         5    33.72       3.2
P1        20    34.72       3.5
P-1       30    35.88       3.7
Pna21     20    34.12       3.7
P1        10    35.46       3.8

The lowest of them:
P1; a 9.796, b 10.364, c 10.783, α 83.8, β 72.6, γ 78.3
Xe 0.265 0.471 0.997
Xe 0.720 0.522 0.011
Xe 0.932 0.472 0.331
Xe 0.387 0.522 0.344
Xe 0.598 0.471 0.663
Xe 0.053 0.522 0.677
Cl 0.331 0.757 0.676
Cl 0.583 0.179 0.071
Cl 0.146 0.079 0.984
Cl 0.447 0.850 0.097
Cl 0.403 0.815 0.937
Cl 0.654 0.236 0.332
Cl 0.539 0.143 0.911
Cl 0.840 0.914 0.023
Cl 0.998 0.757 0.009
Cl 0.249 0.178 0.405
Cl 0.812 0.079 0.317
Cl 0.069 0.815 0.269
Cl 0.113 0.850 0.430
Cl 0.320 0.236 0.666
Cl 0.206 0.143 0.244
Cl 0.507 0.915 0.357
Cl 0.665 0.757 0.342
Cl 0.915 0.179 0.738
Cl 0.478 0.079 0.651
Cl 0.736 0.815 0.603
Cl 0.780 0.850 0.764
Cl 0.988 0.236 0.998
Cl 0.871 0.144 0.577
Cl 0.173 0.914 0.690
Xe has 6 Cl at 3.52–4.11 Å; Cl–Cl contacts of 1.99 Å.

The lowest states of the two searches for XeCl, in the potential:
group    atoms  Å³/atom  meV/atom
P1          32    44.58       0.0
P21         16    43.22       0.5
Pc          32    43.39       1.4
P1           8    43.30       1.5
Cmc21        8    42.94       1.9
Cmc21        8    42.92       1.9
P-1          8    42.93       2.1
P1          32    44.22       2.4
Pnma        16    42.96       2.5
Pnma        16    42.97       2.5
C2/m         4    42.81       2.5
P63/mmc      8    43.09       2.6

The lowest of them:
P1; a 4.656, b 7.378, c 41.667, α 93.5, β 93.0, γ 90.0
Xe 0.819 0.797 0.875
Xe 0.707 0.639 0.622
Xe 0.730 0.024 0.707
Xe 0.767 0.410 0.791
Xe 0.099 0.575 0.375
Xe 0.991 0.128 0.122
Xe 0.013 0.515 0.207
Xe 0.052 0.902 0.291
Xe 0.300 0.296 0.875
Xe 0.186 0.139 0.622
Xe 0.233 0.524 0.707
Xe 0.271 0.910 0.791
Xe 0.578 0.075 0.375
Xe 0.460 0.628 0.122
Xe 0.519 0.015 0.206
Xe 0.555 0.401 0.291
Cl 0.234 0.026 0.959
Cl 0.518 0.102 0.537
Cl 0.813 0.906 0.538
Cl 0.745 0.331 0.960
Cl 0.761 0.616 0.461
Cl 0.064 0.815 0.037
Cl 0.769 0.619 0.037
Cl 0.466 0.811 0.460
Cl 0.529 0.831 0.962
Cl 0.008 0.407 0.538
Cl 0.302 0.602 0.536
Cl 0.039 0.527 0.959
Cl 0.978 0.116 0.461
Cl 0.267 0.316 0.037
Cl 0.562 0.120 0.038
Cl 0.271 0.311 0.460
Xe has 0 to 4 Cl at 3.90–4.66 Å; Cl–Cl contacts of 1.99 Å.

The lowest states of the two searches for BeXeCl4, in the potential:
group  atoms  Å³/atom  meV/atom
P-1       12    30.59       0.0
Pc        24    31.23       0.5
Pc        24    31.26       0.5
Cc        12    31.26       0.5
Cc        12    31.28       0.5
P-1       12    30.80       1.7
P-1       24    30.85       1.7
P-1       24    30.84       1.8
P-1       24    30.93       1.8
P-1       24    30.78       1.8
P-1       24    30.95       1.8
P-1       12    31.00       1.8

The lowest of them:
P-1; a 5.200, b 7.394, c 10.183, α 78.8, β 75.3, γ 78.8
Be 2i 0.749 0.500 0.500
Xe 2i 0.166 0.704 0.051
Cl 2i 0.034 0.288 0.551
Cl 2i 0.210 0.134 0.218
Cl 2i 0.586 0.462 0.350
Cl 2i 0.491 0.007 0.696
Be has 4 Cl at 2.02 Å; Xe has 10 Cl at 3.65–4.30 Å; Cl–Cl contacts of 1.99 Å.

The lowest states of the two searches for BeXe2Cl6, in the potential:
group  atoms  Å³/atom  meV/atom
P1        18    34.08       0.0
P1        18    34.02       0.3
P1        18    33.79       0.4
P1        18    33.65       0.6
P1        36    33.60       0.8
P1        18    34.07       0.9
P1        18    33.80       1.2
P1        18    33.70       1.2
P1        18    33.74       1.3
P1        18    33.66       1.4
P1        18    33.72       1.4
P1        18    33.71       1.7

The lowest of them:
P1; a 5.144, b 8.980, c 14.049, α 105.0, β 95.2, γ 98.8
Be 0.007 0.908 0.991
Be 0.508 0.908 0.992
Xe 0.271 0.618 0.455
Xe 0.300 0.293 0.837
Xe 0.801 0.492 0.666
Xe 0.791 0.831 0.293
Cl 0.626 0.269 0.345
Cl 0.906 0.920 0.627
Cl 0.173 0.208 0.494
Cl 0.414 0.066 0.521
Cl 0.629 0.914 0.717
Cl 0.215 0.851 0.876
Cl 0.712 0.733 0.994
Cl 0.803 0.081 0.988
Cl 0.300 0.964 0.107
Cl 0.884 0.260 0.248
Cl 0.403 0.404 0.130
Cl 0.131 0.527 0.099
Be has 4 Cl at 2.01–2.02 Å; Xe has 8 to 12 Cl at 3.82–4.65 Å; Cl–Cl contacts of 1.99 Å.

The lowest states of the two searches for Be2XeCl6, in the potential:
group  atoms  Å³/atom  meV/atom
P1        18    28.82       0.0
P1        18    28.88       0.5
P1        18    28.56       0.5
P1        18    28.46       0.6
P1        18    28.55       0.6
P1        18    28.99       1.1
P1        18    28.98       1.1
P1        18    28.74       1.3
P-1       18    27.79       1.3
P1         9    27.86       1.5
P21       18    28.67       1.5
P1        18    27.87       1.5

The lowest of them:
P1; a 5.835, b 7.096, c 12.698, α 98.6, β 93.5, γ 90.3
Be 0.364 0.707 0.680
Be 0.865 0.937 0.680
Be 0.696 0.175 0.559
Be 0.196 0.403 0.558
Xe 0.559 0.145 0.012
Xe 0.047 0.635 0.001
Cl 0.195 0.943 0.739
Cl 0.229 0.466 0.719
Cl 0.729 0.198 0.720
Cl 0.998 0.072 0.252
Cl 0.365 0.167 0.501
Cl 0.865 0.381 0.501
Cl 0.693 0.732 0.739
Cl 0.332 0.644 0.519
Cl 0.446 0.793 0.263
Cl 0.711 0.616 0.261
Cl 0.150 0.322 0.247
Cl 0.832 0.915 0.519
Be has 4 Cl at 2.01–2.03 Å; Xe has 7 or 9 Cl at 3.82–4.69 Å; Cl–Cl contacts of 1.99 Å.

The lowest states of the two searches for BeXeCl2, in the potential:
group  atoms  Å³/atom  meV/atom
Pbcm      16    32.23       0.0
P21/m     16    32.01       0.2
P21/m     16    32.01       0.2
P21/m     16    31.93       0.2
P21       32    32.01       0.2
Pm        48    31.99       0.2
C2/m       8    32.05       0.5
P-1       32    32.07       0.5
Pmmn      16    32.13       0.6
P-1       16    32.15       0.6
P21/m     48    32.15       0.9
P-1       16    32.09       1.0

The lowest of them:
Pbcm; a 9.178, b 10.791, c 5.207, α 90.0, β 90.0, γ 90.0
Be 4c 0.897 0.250 0.000
Xe 4d 0.651 0.596 0.250
Cl 4d 0.777 0.150 0.250
Cl 4d 0.985 0.852 0.250
Be has 4 Cl at 2.02 Å; Xe has 7 Cl at 3.89–4.25 Å.

The lowest states of the two searches for BeCl4, in the potential:
group  atoms  Å³/atom  meV/atom
C2        10    25.26       0.0
C2        10    25.25       0.0
P1        10    25.52       0.7
P-1       20    25.12       1.2
P21/c     20    25.24       1.3
C2/m      10    24.50       1.4
P21/c     20    25.08       1.4
P-1       20    25.06       1.4
P21/c     20    25.00       1.4
P21/c     20    24.99       1.4
C2/c      10    25.05       1.6
P-1       20    25.13       1.6

The lowest of them:
C2; a 11.002, b 5.178, c 9.394, α 90.0, β 109.2, γ 90.0
Be 2a 0.000 0.059 0.000
Be 2a 0.000 0.558 0.000
Cl 4c 0.501 0.309 0.835
Cl 4c 0.851 0.309 0.939
Cl 4c 0.636 0.761 0.671
Cl 4c 0.821 0.556 0.440
Be has 4 Cl at 2.01–2.02 Å; Cl–Cl contacts of 1.99 Å.
